# Thermodynamic integration for S15: CsRbZn3AuH9

Its self-consistent runs, the preliminary ones and those for corrections included. Energies and band edges depend on the cutoff and k-points, and different programs and functionals share no zero
| Program | Functional | Cutoff (eV) | Cell | Å³/atom | k-points | Energy (eV) | Pressure (GPa) | Largest force (eV/Å) |
| --- | --- | --- | --- | --- | --- | --- | --- | --- |
| VASP | r2scan+rvv10 | 600 | Cs4Rb4Au4Zn12H36 | 16.260 | 13 | −599.31082 | −0.289 | 0.0492 |
| VASP | r2scan+rvv10 | 600 | Cs8Rb8Au8Zn24H72 | 20.504 | 3 | −1153.85928 | 0.179 | 5.8390 |
| VASP | r2scan+rvv10 | 600 | Cs8Rb8Au8Zn24H72 | 19.765 | 3 | −1163.96190 | −1.058 | 3.9801 |
| VASP | r2scan+rvv10 | 600 | Cs4Rb4Au4Zn12H36 | 23.524 | 5 | −572.15449 | −1.244 | 5.5612 |
| VASP | r2scan+rvv10 | 600 | Cs8Rb8Au8Zn24H72 | 16.764 | 3 | −1192.84240 | −0.408 | 2.4568 |
| VASP | r2scan+rvv10 | 600 | Cs8Rb8Au8Zn24H72 | 26.460 | 3 | −1139.62708 | −0.881 | 4.8916 |
| VASP | r2scan+rvv10 | 600 | Cs8Rb8Au8Zn24H72 | 22.034 | 3 | −1146.49684 | −0.015 | 5.6018 |
| VASP | r2scan+rvv10 | 600 | Cs4Rb4Au4Zn12H36 | 19.377 | 5 | −587.06628 | −0.744 | 3.4708 |
| VASP | r2scan+rvv10 | 600 | Cs8Rb8Au8Zn24H72 | 18.233 | 3 | −1179.42825 | −0.211 | 3.8047 |
| VASP | r2scan+rvv10 | 600 | Cs8Rb8Au8Zn24H72 | 22.511 | 3 | −1144.72391 | −0.424 | 5.5999 |
| VASP | r2scan+rvv10 | 600 | Cs8Rb8Au8Zn24H72 | 17.600 | 3 | −1183.17194 | −0.898 | 3.3712 |
| VASP | r2scan+rvv10 | 600 | Cs4Rb4Au4Zn12H36 | 17.423 | 5 | −595.84003 | −0.595 | 1.8232 |
| VASP | r2scan+rvv10 | 600 | Cs8Rb8Au8Zn24H72 | 17.185 | 3 | −1186.70666 | −0.411 | 2.5207 |
| VASP | r2scan+rvv10 | 600 | Cs8Rb8Au8Zn24H72 | 25.299 | 3 | −1132.76280 | −1.263 | 4.6490 |
